# HSE06 under pressure for S32: TlAgAs3AuO9

Its self-consistent runs, the preliminary ones and those for corrections included. Energies and band edges depend on the cutoff and k-points, and different programs and functionals share no zero. A gap that is reported also takes in k-points off these meshes
| Program | Functional | Cutoff (eV) | Cell | Å³/atom | k-points | Energy (eV) | Band edges on its mesh (eV) | Pressure (GPa) | Largest force (eV/Å) |
| --- | --- | --- | --- | --- | --- | --- | --- | --- | --- |
| Our DFT code | r2scan+rvv10 | 500 | Tl2Ag2Au2As6O18 | 12.942 | 37 | −103830.01545 | 9.4726 11.1365 | −0.379 | 0.0017 |
| Our DFT code | r2scan+rvv10 | 500 | Tl2Ag2Au2As6O18 | 13.072 | 37 | −103829.97836 | 9.3068 10.9559 | −1.451 | 0.0007 |
| Our DFT code | r2scan+rvv10 | 500 | Tl2Ag2Au2As6O18 | 13.072 | 37 | −103829.97780 | 9.2250 10.8882 | −1.408 | 0.0013 |
| Our DFT code | r2scan+rvv10 | 500 | Tl2Ag2Au2As6O18 | 13.072 | 37 | −103829.97937 | 9.3069 10.9508 | −1.453 | 0.0015 |
| Our DFT code | r2scan+rvv10 | 500 | Tl2Ag2Au2As6O18 | 12.942 | 37 | −103830.01259 | 9.4765 11.1264 | −0.354 | 0.0009 |
| Our DFT code | r2scan+rvv10 | 500 | Tl2Ag2Au2As6O18 | 12.686 | 37 | −103829.97973 | 9.8723 11.5509 | 1.896 | 0.0004 |
| Our DFT code | r2scan+rvv10 | 500 | Tl2Ag2Au2As6O18 | 13.204 | 37 | −103829.94545 | 9.0860 10.7294 | −2.451 | 0.0005 |
| Our DFT code | hse06 | 500 | Tl2Ag2Au2As6O18 | 12.942 | 8 | −103723.20588 | 9.0992 11.4769 |  |  |
| Our DFT code | r2scan+rvv10 | 500 | Tl2Ag2Au2As6O18 | 12.686 | 12 | −103829.97880 | 9.8652 11.5508 |  |  |
| Our DFT code | r2scan+rvv10 | 500 | Tl2Ag2Au2As6O18 | 12.942 | 12 | −103830.01459 | 9.4816 11.1365 |  |  |
| Our DFT code | r2scan+rvv10 | 500 | Tl2Ag2Au2As6O18 | 13.204 | 12 | −103829.94467 | 9.1067 10.7293 |  |  |
| Our DFT code | hse06 | 500 | Tl2Ag2Au2As6O18 | 12.686 | 8 | −103723.10690 | 9.5033 11.8915 |  |  |
| Our DFT code | hse06 | 500 | Tl2Ag2Au2As6O18 | 12.942 | 8 | −103723.22713 | 9.0941 11.4786 |  |  |
| Our DFT code | hse06 | 500 | Tl2Ag2Au2As6O18 | 13.204 | 8 | −103723.24122 | 8.6953 11.0723 |  |  |
